# Searches of neighbouring compositions: TlPd2Cl5

DFT here is VASP in r²SCAN+rVV10. “The potential” is a learned interatomic potential.

TlPdCl3, as DFT relaxed it:
P21/m; a 4.038, b 7.659, c 7.936, α 90.0, β 92.9, γ 90.0
Tl 2e 0.007 0.750 0.515
Pd 2b 0.500 0.500 0.000
Cl 4f 0.477 0.506 0.289
Cl 2e 0.830 0.250 0.019
Tl has 9 Cl at 3.20–3.72 Å; Pd has 4 Cl at 2.30–2.33 Å.

The relaxation of TlPdCl3 on the coarser k-mesh, printed by the script:
step   energy/eV  volume/Å³  force/(eV/Å)  pressure/GPa  cycles
   1  -191.01004    244.955        0.1977         0.817       8
   2  -191.00435    249.882        0.1931         0.261      12
   3  -191.03083    245.121        0.0213          0.13      11
   4  -191.03135    245.087        0.0053         0.109      11

VASP's OSZICAR for TlPdCl3, on the final 6×3×3 k-mesh:
       N       E                     dE             d eps       ncg     rms          rms(c)
DAV:   1    -0.191121237942E+03   -0.19112E+03   -0.22867E+00  3902   0.190E+01    0.275E+00
DAV:   2    -0.191052200474E+03    0.69037E-01   -0.46180E-01  4744   0.105E+01    0.139E+00
DAV:   3    -0.191054862246E+03   -0.26618E-02   -0.55984E-02  4510   0.235E+00    0.100E+00
DAV:   4    -0.191057360919E+03   -0.24987E-02   -0.15226E-02  5152   0.123E+00    0.288E-01
DAV:   5    -0.191056484578E+03    0.87634E-03   -0.25392E-03  4408   0.749E-01    0.156E-01
DAV:   6    -0.191056523682E+03   -0.39104E-04   -0.10524E-03  4592   0.227E-01    0.358E-02
DAV:   7    -0.191056521065E+03    0.26170E-05   -0.61199E-05  4472   0.599E-02    0.161E-02
DAV:   8    -0.191056520762E+03    0.30248E-06   -0.32118E-06  2192   0.191E-02
   1 F= -.19105652E+03 E0= -.19105652E+03  d E =-.161317E-72

Tl2Pd3Cl8, as DFT relaxed it:
P-1; a 4.905, b 7.581, c 9.235, α 88.3, β 88.0, γ 72.8
Tl 2i 0.242 0.053 0.245
Pd 1e 0.500 0.500 0.000
Pd 2i 0.768 0.411 0.617
Cl 2i 0.318 0.816 0.966
Cl 2i 0.652 0.343 0.388
Cl 2i 0.827 0.835 0.390
Cl 2i 0.878 0.491 0.840
Tl has 9 Cl at 3.14–3.69 Å; Pd has 4 Cl at 2.29–2.33 Å.

The relaxation of Tl2Pd3Cl8 on the coarser k-mesh, printed by the script:
step   energy/eV  volume/Å³  force/(eV/Å)  pressure/GPa  cycles
   1  -225.48514    327.825        0.2002         0.699       9
   2  -225.47743    334.419        0.2007         0.253      13
   3  -225.50163    327.464        0.0086         0.108      13
   4  -225.50301    327.223        0.0306         0.059      11
   5  -225.50353    327.709        0.0156         0.058      10

VASP's OSZICAR for Tl2Pd3Cl8, on the final 5×3×3 k-mesh:
       N       E                     dE             d eps       ncg     rms          rms(c)
DAV:   1    -0.225633331103E+03   -0.22563E+03   -0.28433E+00  5336   0.180E+01    0.315E+00
DAV:   2    -0.225496033680E+03    0.13730E+00   -0.58789E-01  6656   0.123E+01    0.177E+00
DAV:   3    -0.225502458452E+03   -0.64248E-02   -0.83656E-02  6304   0.238E+00    0.127E+00
DAV:   4    -0.225505811147E+03   -0.33527E-02   -0.25724E-02  7248   0.167E+00    0.409E-01
DAV:   5    -0.225504070541E+03    0.17406E-02   -0.46856E-03  6104   0.971E-01    0.226E-01
DAV:   6    -0.225504093289E+03   -0.22748E-04   -0.21902E-03  7144   0.296E-01    0.515E-02
DAV:   7    -0.225504108637E+03   -0.15349E-04   -0.14213E-04  6160   0.686E-02    0.226E-02
DAV:   8    -0.225504109571E+03   -0.93326E-06   -0.76019E-06  3264   0.418E-02
   1 F= -.22550411E+03 E0= -.22550411E+03  d E =-.764229E-20

Tl3Pd2Cl7, as DFT relaxed it:
P21; a 4.129, b 10.321, c 15.348, α 90.0, β 90.1, γ 90.0
Tl 2a 0.976 0.000 0.250
Tl 2a 0.071 0.340 0.043
Tl 2a 0.069 0.661 0.458
Pd 2a 0.406 0.827 0.686
Pd 2a 0.406 0.173 0.814
Cl 2a 0.597 0.575 0.051
Cl 2a 0.596 0.425 0.449
Cl 2a 0.867 0.500 0.250
Cl 2a 0.453 0.274 0.680
Cl 2a 0.450 0.725 0.820
Cl 2a 0.428 0.139 0.381
Cl 2a 0.426 0.861 0.119
Tl has 8 Cl at 3.10–3.69 Å; Pd has 4 Cl at 2.30–2.33 Å.

The relaxation of Tl3Pd2Cl7 on the coarser k-mesh, printed by the script:
step   energy/eV  volume/Å³  force/(eV/Å)  pressure/GPa  cycles
   1  -503.31634    653.508        0.1746         0.511       9
   2  -503.30544    666.649         0.169         0.081      13
   3  -503.33779     654.04        0.0114         0.111      13

VASP's OSZICAR for Tl3Pd2Cl7, on the final 6×3×2 k-mesh:
       N       E                     dE             d eps       ncg     rms          rms(c)
DAV:   1    -0.503773555305E+03   -0.50377E+03   -0.61681E+00  8704   0.223E+01    0.484E+00
DAV:   2    -0.503323624826E+03    0.44993E+00   -0.14724E+00  9784   0.148E+01    0.263E+00
DAV:   3    -0.503345434654E+03   -0.21810E-01   -0.24158E-01 10360   0.253E+00    0.164E+00
DAV:   4    -0.503348312697E+03   -0.28780E-02   -0.49087E-02 11192   0.177E+00    0.766E-01
DAV:   5    -0.503347298098E+03    0.10146E-02   -0.84830E-03 10824   0.934E-01    0.220E-01
DAV:   6    -0.503347293527E+03    0.45717E-05   -0.25615E-03 10576   0.265E-01    0.800E-02
DAV:   7    -0.503347317157E+03   -0.23630E-04   -0.20274E-04  9088   0.596E-02    0.469E-02
DAV:   8    -0.503347319517E+03   -0.23606E-05   -0.16654E-05  4968   0.418E-02
   1 F= -.50334732E+03 E0= -.50334732E+03  d E =-.160404E-13

TlPd3Cl7, as DFT relaxed it:
P-1; a 4.234, b 8.023, c 15.757, α 91.4, β 97.6, γ 97.0
Tl 2i 0.582 0.035 0.124
Pd 2i 0.176 0.245 0.633
Pd 2i 0.136 0.502 0.234
Pd 1f 0.500 0.000 0.500
Pd 1c 0.000 0.500 0.000
Cl 2i 0.064 0.788 0.243
Cl 2i 0.417 0.279 0.510
Cl 2i 0.402 0.536 0.116
Cl 2i 0.108 0.524 0.643
Cl 2i 0.810 0.776 0.765
Cl 2i 0.032 0.213 0.996
Cl 2i 0.256 0.965 0.622
Tl has 8 Cl at 3.07–3.53 Å; Pd has 4 Cl at 2.27–2.35 Å.

The relaxation of TlPd3Cl7 on the coarser k-mesh, printed by the script:
step   energy/eV  volume/Å³  force/(eV/Å)  pressure/GPa  cycles
   1  -328.90951    528.013        0.1839         0.943       9
   2   -328.8969     538.63        0.1816         0.553      13
   3  -328.95591    525.463        0.0225         0.202      14
   4  -328.95814    526.027        0.0219         0.059      13

VASP's OSZICAR for TlPd3Cl7, on the final 6×3×2 k-mesh:
       N       E                     dE             d eps       ncg     rms          rms(c)
DAV:   1    -0.329091982060E+03   -0.32909E+03   -0.43171E+00  7648   0.152E+01    0.362E+00
DAV:   2    -0.328982299077E+03    0.10968E+00   -0.75802E-01 10464   0.968E+00    0.209E+00
DAV:   3    -0.328988658873E+03   -0.63598E-02   -0.93608E-02  9224   0.226E+00    0.157E+00
DAV:   4    -0.328993138587E+03   -0.44797E-02   -0.30288E-02 10648   0.116E+00    0.356E-01
DAV:   5    -0.328991216380E+03    0.19222E-02   -0.68662E-03  8608   0.968E-01    0.200E-01
DAV:   6    -0.328991424010E+03   -0.20763E-03   -0.25939E-03 10264   0.292E-01    0.792E-02
DAV:   7    -0.328991367326E+03    0.56684E-04   -0.26001E-04  9704   0.168E-01    0.389E-02
DAV:   8    -0.328991367812E+03   -0.48551E-06   -0.64525E-05  8120   0.446E-02
   1 F= -.32899137E+03 E0= -.32899137E+03  d E =-.585899E-33

The lowest states of the two searches for Tl2Pd3Cl8, in the potential:
group  atoms  Å³/atom  meV/atom
P-1       13    25.22       0.0
P-1       13    25.21       0.0
P-1       13    24.89      12.3
P-1       26    24.90      12.4
P-1       26    25.83      12.8
P1        26    24.98      14.8
P-1       26    25.11      15.2
P1        13    25.85      17.0
P-1       26    25.30      17.1
P21/c     26    24.99      17.3
P21/c     52    26.26      19.0
P21/c     26    26.17      19.4

The lowest of them:
P-1; a 4.917, b 7.729, c 9.102, α 87.8, β 87.1, γ 71.7
Tl 2i 0.244 0.059 0.242
Pd 1e 0.500 0.500 0.000
Pd 2i 0.765 0.410 0.617
Cl 2i 0.314 0.811 0.970
Cl 2i 0.645 0.339 0.391
Cl 2i 0.839 0.840 0.386
Cl 2i 0.879 0.494 0.838
Tl has 9 Cl at 3.13–3.68 Å; Pd has 4 Cl at 2.27–2.32 Å.

The lowest states of the two searches for TlPd3Cl7, in the potential:
group  atoms  Å³/atom  meV/atom
P-1       22    24.00       0.0
P-1       22    24.00       0.0
P-1       22    24.67       1.4
P-1       22    24.66       1.4
P-1       22    23.18       2.5
P-1       22    23.18       2.6
Pc        22    23.21       3.1
P1        22    24.57       4.8
P1        22    24.64       4.8
P-1       22    24.53       5.1
P2/c      22    24.52       5.1
P21/m     22    24.12       5.6

The lowest of them:
P1; a 4.285, b 7.934, c 15.739, α 91.2, β 97.5, γ 95.3
Tl 0.917 0.192 0.190
Tl 0.763 0.127 0.945
Pd 0.524 0.408 0.701
Pd 0.458 0.654 0.301
Pd 0.838 0.159 0.568
Pd 0.221 0.664 0.834
Pd 0.340 0.659 0.068
Pd 0.153 0.910 0.435
Cl 0.397 0.942 0.312
Cl 0.769 0.442 0.580
Cl 0.727 0.688 0.185
Cl 0.471 0.692 0.714
Cl 0.206 0.627 0.422
Cl 0.173 0.946 0.835
Cl 0.907 0.876 0.555
Cl 0.365 0.371 0.064
Cl 0.586 0.124 0.687
Cl 0.506 0.372 0.301
Cl 0.952 0.630 0.951
Cl 0.090 0.194 0.448
Cl 0.315 0.948 0.072
Cl 0.281 0.376 0.823
Tl has 8 Cl at 3.05–3.61 Å; Pd has 4 Cl at 2.26–2.33 Å.

The lowest states of the two searches for TlPdCl3, in the potential:
group    atoms  Å³/atom  meV/atom
P21/m       10    24.50       0.0
P21/m       10    24.50       0.0
P21/m       10    24.52       0.2
Cmme        10    24.52       0.2
Pbcn        20    26.27       5.7
Pbcn        20    26.27       5.7
P21/c       20    25.83       6.9
P21/c       20    25.84       6.9
P21/c       20    25.36       8.2
P212121     20    24.92      10.0
P21/c       20    26.14      10.6
Cm          15    25.41      10.9

The lowest of them:
P21/m; a 4.129, b 7.600, c 7.821, α 90.0, β 93.6, γ 90.0
Tl 2e 0.005 0.750 0.514
Pd 2b 0.500 0.500 0.000
Cl 4f 0.476 0.505 0.292
Cl 2e 0.820 0.250 0.022
Tl has 9 Cl at 3.20–3.66 Å; Pd has 4 Cl at 2.29–2.32 Å.

The lowest states of the two searches for TlPd4Cl9, in the potential:
group  atoms  Å³/atom  meV/atom
P-1       28    24.24       0.0
P-1       28    24.25       0.0
P-1       28    24.25       2.2
P-1       28    24.24       2.2
P2/c      28    24.31       2.7
P2/c      28    24.32       2.7
P-1       28    24.32       2.7
P-1       28    24.11       6.8
P-1       28    24.11       6.8
P1        28    24.45      11.2
P1        28    24.51      11.5
P1        28    24.78      18.6

The lowest of them:
P1; a 4.858, b 8.011, c 17.746, α 97.0, β 97.0, γ 93.0
Tl 0.694 0.537 0.352
Tl 0.306 0.466 0.648
Pd 0.660 0.176 0.151
Pd 0.338 0.824 0.848
Pd 0.177 0.113 0.445
Pd 0.781 0.609 0.949
Pd 0.824 0.889 0.554
Pd 0.216 0.391 0.051
Pd 0.103 0.967 0.258
Pd 0.896 0.034 0.741
Cl 0.032 0.247 0.245
Cl 0.966 0.754 0.754
Cl 0.885 0.170 0.537
Cl 0.844 0.329 0.956
Cl 0.116 0.832 0.462
Cl 0.154 0.671 0.043
Cl 0.535 0.953 0.645
Cl 0.405 0.544 0.856
Cl 0.465 0.048 0.354
Cl 0.593 0.456 0.143
Cl 0.268 0.101 0.836
Cl 0.840 0.311 0.734
Cl 0.730 0.899 0.163
Cl 0.160 0.690 0.265
Cl 0.226 0.393 0.439
Cl 0.774 0.609 0.560
Cl 0.283 0.111 0.058
Cl 0.715 0.889 0.941
Tl has 8 Cl at 3.15–3.65 Å; Pd has 4 Cl at 2.26–2.33 Å.

The lowest states of the two searches for Tl2PdCl4, in the potential:
group   atoms  Å³/atom  meV/atom
P4/mmm      7    29.36       0.0
P4/mmm      7    29.35       0.0
I4/mmm     14    29.35       2.0
I4/mmm      7    29.34       3.9
I4/mmm      7    29.32       3.9
P21/c      14    26.75       7.7
P21/c      14    26.76       7.7
Cmc21      14    28.95       9.6
P-1        14    28.88       9.8
P-1        14    28.88       9.8
C2/m       14    28.83      10.1
P-1        28    26.79      10.8

The lowest of them:
P4/mmm; a 7.066, b 7.066, c 4.116, α 90.0, β 90.0, γ 90.0
Tl 2f 0.500 0.000 0.000
Pd 1d 0.500 0.500 0.500
Cl 4k 0.731 0.269 0.500
Tl has 8 Cl at 3.24 Å; Pd has 4 Cl at 2.30 Å.

The lowest states of the two searches for Tl3Pd2Cl7, in the potential:
group   atoms  Å³/atom  meV/atom
P21212     24    27.23       0.0
P21212     24    27.19       0.0
Pba2       24    27.05       4.7
P2         24    27.05       4.7
Cc         24    27.12       6.6
P-1        24    26.00       6.7
P-1        24    25.59       7.7
P-1        24    25.57       7.7
I4/m       24    25.18      10.4
P1         24    27.00      13.6
P-1        24    27.37      14.1
P1         24    27.28      14.3

The lowest of them:
P1; a 4.171, b 10.287, c 15.229, α 90.0, β 90.1, γ 90.0
Tl 0.011 0.000 0.500
Tl 0.071 0.499 0.000
Tl 0.121 0.342 0.292
Tl 0.121 0.658 0.708
Tl 0.960 0.842 0.208
Tl 0.964 0.158 0.792
Pd 0.442 0.827 0.937
Pd 0.442 0.172 0.063
Pd 0.641 0.673 0.437
Pd 0.642 0.328 0.563
Cl 0.648 0.576 0.301
Cl 0.649 0.424 0.699
Cl 0.437 0.924 0.801
Cl 0.433 0.076 0.199
Cl 0.917 0.500 0.500
Cl 0.166 0.000 0.000
Cl 0.488 0.273 0.929
Cl 0.483 0.726 0.071
Cl 0.598 0.774 0.571
Cl 0.599 0.227 0.429
Cl 0.462 0.142 0.630
Cl 0.461 0.858 0.370
Cl 0.621 0.642 0.870
Cl 0.621 0.358 0.130
Tl has 8 Cl at 3.09–3.66 Å; Pd has 4 Cl at 2.29–2.32 Å.
